# Thermal conductivity of the lattice: Ba2AuF7, polymorph S19

The nominal charges in Ba2AuF7 are Ba +2, Au +3 and F -1.

Thermal conductivity of the lattice of polymorph S19, from three-phonon and isotope scattering in the learned potential (phono3py, relaxation times, with the terms between branches)
| T (K) | Mean over directions (W/(m K)) | Share from coherence between branches |
| --- | --- | --- |
| 100 | 1.17 | 24% |
| 200 | 0.870 | 46% |
| 300 | 0.772 | 57% |
| 600 | 0.660 | 73% |
| 900 | 0.616 | 81% |

At 300 K, in W/(m K)
| Mean | Error bar | Along a | Along b | Along c | Mean with 30 nm grains |
| --- | --- | --- | --- | --- | --- |
| 0.77 | ±0.11 | 0.869 | 0.708 | 0.760 | 0.721 |

Sources of the error bar of S19, added in quadrature
| Source | Arithmetic | Change (W/(m K)) |
| --- | --- | --- |
| Mesh, carried on to an endless one | (0.772 − 0.735)/(∛(200/72) − 1) | 0.091 |
| Range of the constants | 0.799 − 0.735 | 0.064 |

Diffusivity κ/C and effusivity √(κC) of S19, from the mean conductivity and the harmonic heat capacity
| T (K) | κ (W/(m K)) | C (MJ/(m³ K)) | Diffusivity (mm²/s) | Effusivity (W √s/(m² K)) |
| --- | --- | --- | --- | --- |
| 100 | 1.17 | 1.35 | 0.866 | 1260 |
| 300 | 0.772 | 2.21 | 0.349 | 1310 |
| 600 | 0.660 | 2.43 | 0.272 | 1270 |

The modes of S19 at 300 K, with medians weighted by the heat carried as particles
| Median frequency (THz) | Speed (km/s) | Lifetime (ps) | Mean free path (nm) |
| --- | --- | --- | --- |
| 1.0 | 1.72 | 1.5 | 2.5 |

Anharmonicity of S19
| T (K) | Width ÷ frequency, capped at 100%, mean by heat capacity | Heat capacity in overdamped modes | Anharmonic share of the rms force |
| --- | --- | --- | --- |
| 100 | 3.9% | 0.0% | 19% |
| 300 | 9.6% | 0.0% | 32% |
| 600 | 18.1% | 0.2% | 57% |

Limits and warnings
The bar is the mean's alone, and covers the mesh and the range of the third-order constants, but those constants weren't tested against DFT for S19. It doesn't cover the harmonic supercell's size, four-phonon scattering, the shift of frequencies with temperature or defects, which may matter more.
In S19 the modes' widths at 300 K average 10% of their frequencies, counting none as over 100%, and modes wider than their frequency hold 0.0% of the heat capacity. The theory takes the widths to be small, so the value is far rougher than its bar.
With the force constants interpolated between the supercell's own wave vectors, S19 has imaginary modes down to 0.39i THz, which are left out of any sum that meets them. At q = (−1/31, −3/31, 8/31) in the conventional cell's reciprocal axes, interpolation gives 0.39i THz, and a supercell that holds that wave vector gives 0.40 THz. So that mode is an artefact of the interpolation. False softness tends to overstate the atoms' thermal motion, and makes other values that hang on the lowest modes less sure.
In S19 57% of the rms force at 600 K isn't harmonic, so its values at that temperature and above are rough.
For Ba in S19 42% of the rms force isn't harmonic at 300 K, so that element's motion is rough from there.
No separate long-range electric term is added to the phonons, so the splitting of longitudinal from transverse optical modes is missing at Γ and rough near it.
The values are for a perfect crystal, and assume that the phase survives at each temperature.

Wall time and hardware
The test of anharmonicity, the third-order constants and phono3py's three runs, in the learned potential, for S19 (30 atoms in the cell): 756 s on one H100 and 20 CPU cores, both shared with up to five other calculations.


The terms between branches here have Lorentzian lines, which overstate the pairs of modes that lie far apart in frequency. A rough
  test took the modes as damped oscillators instead, with 16 wave vectors, a small supercell and the widths found before. At 300 K
  it lowers the mean conductivity of S19 by 5%, or 6% in the worst direction. So the values with Lorentzians are probably too high
  by about that much, which their bars don't cover.

The mesh misses the longest sound waves, which its part of the bar doesn't cover. In other structures that left the conductivity
  too low as a rule, most of all when cold.